# The study of a defect for F1-1: Na2Li3In2Cu3Ag2Sn4S2O12

Its self-consistent runs, the preliminary ones and those for corrections included. Energies and band edges depend on the cutoff and k-points, and different programs and functionals share no zero. A gap that is reported also takes in k-points off these meshes
| Program | Functional | Cutoff (eV) | Cell | Å³/atom | k-points | Energy (eV) | Band edges on its mesh (eV) | Pressure (GPa) | Largest force (eV/Å) |
| --- | --- | --- | --- | --- | --- | --- | --- | --- | --- |
| Our DFT code | r2scan+rvv10 | 500 | Na2Li3Ag2Cu3In2Sn4O12S2 | 14.093 | 16 | −82693.79760 | 9.1447 9.9539 | −0.175 | 0.0689 |
| Our DFT code | r2scan+rvv10 | 500 | Na2Li3Ag2Cu3In2Sn4O12S2 | 14.077 | 26 | −82693.80006 | 9.1704 9.8615 | 0.001 | 0.0027 |
| Our DFT code | r2scan+rvv10 | 500 | Na2Li3Ag2Cu3In2Sn4O12S2 | 14.077 | 52 | −82693.79966 | 9.1705 9.8615 | 0.001 | 0.0032 |
| Our DFT code | r2scan+rvv10 | 500 | Na2Li3Ag2Cu3In2Sn4O12S2 | 14.077 | 50 | −82693.80015 | 9.1703 9.9007 | 0.001 | 0.0027 |
| Our DFT code | r2scan (the frozen core as stored) | 500 | Na2Li3Ag2Cu3In2Sn4O12S2 | 14.077 | 16 | −82717.36421 | 9.2080 10.0086 | 1.148 | 0.0309 |
| Our DFT code | r2scan (the frozen core as stored) | 500 | Na2Li3Ag2Cu3In2Sn4O12S2 | 14.077 | 50 | −82717.36318 | 9.2081 9.9468 | 1.148 | 0.0310 |
| Our DFT code | r2scan (the frozen core as stored) | 500 | Na2Li3Ag2Cu3In2Sn4O12S2 | 14.077 | 50 | −82717.36318 | 9.2081 9.9468 |  |  |
| Our DFT code | hse06 (the frozen core as stored) | 500 | Na2Li3Ag2Cu3In2Sn4O12S2 | 14.077 | 12 | −82583.73614 | 8.9211 10.0580 |  |  |
| Our DFT code | hse06 (U for its start only, the frozen core as stored) | 500 | Na2Li3Ag2Cu3In2Sn4O12S2 | 14.077 | 12 | −82583.73614 | 8.9211 10.0580 |  |  |
| Our DFT code | r2scan (the frozen core as stored) | 500 | Na2Li3Ag2Cu3In2Sn4O12S2 | 14.077 | 26 | −82717.36310 | 9.2081 9.9063 | 1.148 | 0.0310 |
| VASP | r2scan | 420 | Na2Li3Ag2Cu3In2Sn4O12S2 | 14.077 | 26 | −363.06426 |  | 0.072 | 0.1101 |
| VASP | r2scan+rvv10 | 420 | Na2Li3Ag2Cu3In2Sn4O12S2 | 14.077 | 26 | −356.23466 |  | −0.967 | 0.1008 |
| Our DFT code | r2scan | 500 | Na2Li3Ag2Cu3In2Sn4O12S2 | 14.077 | 16 | −82717.41381 | 9.2081 10.0096 | 1.135 | 0.0289 |
| Our DFT code | r2scan | 500 | Na2Li3Ag2Cu3In2Sn4O12S2 | 14.077 | 50 | −82717.41279 | 9.2082 9.9479 | 1.135 | 0.0284 |
| Our DFT code | r2scan | 500 | Na2Li3Ag2Cu3In2Sn4O12S2 | 14.077 | 28 | −82717.41275 | 9.2082 9.9479 |  |  |
| Our DFT code | r2scan | 500 | Na2Li3Ag2Cu3In2Sn4O12S2 | 14.077 | 50 | −82717.41279 | 9.2082 9.9479 |  |  |
| VASP | r2scan+rvv10 | 420 | Ag1 | 17.278 | 104 | −21.03347 |  | −1.804 | 0.0000 |
| VASP | r2scan+rvv10 | 420 | Cu1 | 11.438 | 145 | −10.53634 |  | −1.909 | 0.0000 |
| VASP | r2scan+rvv10 | 420 | In1 | 26.256 | 183 | −22.21633 |  | −0.761 | 0.0000 |
| VASP | r2scan+rvv10 | 420 | Li1 | 21.007 | 104 | −2.31585 |  | 0.018 | 0.0000 |
| VASP | r2scan+rvv10 | 420 | Na1 | 37.656 | 56 | −3.27982 |  | −0.263 | 0.0000 |
| VASP | r2scan+rvv10 | 420 | S32 | 27.831 | 4 | −251.85159 |  | −1.002 | 0.0666 |
| VASP | r2scan+rvv10 | 420 | Sn2 | 35.394 | 35 | −48.67531 |  | −0.594 | 0.0000 |
| Our DFT code | r2scan+rvv10 (spin) | 500 | In16O24 | 13.093 | 4 | −103410.71493 | 8.2416 9.8526 | −1.341 | 0.0263 |
| Our DFT code | r2scan+rvv10 | 500 | In16O24 | 12.986 | 4 | −103410.73303 | 8.3669 10.0257 | 0.094 | 0.0067 |
| Our DFT code | r2scan+rvv10 | 500 | In16O24 | 12.986 | 11 | −103410.73407 | 8.3668 10.0257 | 0.096 | 0.0068 |
| Our DFT code | r2scan+rvv10 (spin) | 500 | Sn2O4 | 12.091 | 24 | −14347.62643 | 8.8594 10.6065 | −1.391 | 0.0435 |
| Our DFT code | r2scan+rvv10 | 500 | Sn2O4 | 11.988 | 15 | −14347.62796 | 8.9892 10.8200 | 0.239 | 0.0072 |
| Our DFT code | r2scan+rvv10 | 500 | Sn2O4 | 11.988 | 64 | −14347.62941 | 8.9886 10.8198 | 0.264 | 0.0081 |
| Our DFT code | r2scan+rvv10 (spin) | 500 | Na1In1S2 | 21.059 | 16 | −8913.07611 | 5.5086 7.8129 | −0.941 | 0.0254 |
| Our DFT code | r2scan+rvv10 | 500 | Na1In1S2 | 20.662 | 12 | −8913.07382 | 5.7117 8.2947 | 0.022 | 0.0084 |
| Our DFT code | r2scan+rvv10 | 500 | Na1In1S2 | 20.662 | 58 | −8913.08451 | 5.7192 8.0311 | −0.013 | 0.0111 |
| Our DFT code | r2scan+rvv10 (spin) | 500 | Li4Sn2O6 | 9.649 | 30 | −16312.74014 | 6.7482 10.2369 | −1.208 | 0.0464 |
| Our DFT code | r2scan+rvv10 | 500 | Li4Sn2O6 | 9.588 | 22 | −16312.74496 | 6.7632 10.3781 | −0.077 | 0.0034 |
| Our DFT code | r2scan+rvv10 | 500 | Li4Sn2O6 | 9.588 | 100 | −16312.74505 | 6.8289 10.3781 | −0.076 | 0.0035 |
| Our DFT code | r2scan+rvv10 (spin) | 500 | Na4S2O8 | 12.435 | 16 | −12316.39845 | 2.8807 8.7512 | −0.633 | 0.0243 |
| Our DFT code | r2scan+rvv10 | 500 | Na4S2O8 | 12.246 | 12 | −12316.40569 | 3.0150 8.9599 | −0.018 | 0.0039 |
| Our DFT code | r2scan+rvv10 | 500 | Na4S2O8 | 12.246 | 48 | −12316.40568 | 3.0286 8.9599 | −0.018 | 0.0039 |
| Our DFT code | r2scan+rvv10 (spin) | 500 | Na4In4Sn4O16 | 12.288 | 11 | −61644.13912 | 7.6359 10.0216 | −1.371 | 0.0989 |
| Our DFT code | r2scan+rvv10 | 500 | Na4In4Sn4O16 | 12.154 | 9 | −61644.15990 | 7.7806 10.2348 | −0.002 | 0.0073 |
| Our DFT code | r2scan+rvv10 | 500 | Na4In4Sn4O16 | 12.154 | 30 | −61644.16139 | 7.7975 10.2347 | 0.002 | 0.0074 |
| Our DFT code | r2scan+rvv10 (spin) | 500 | Na2Cu10S6 | 16.087 | 12 | −74717.67375 |  | −1.119 | 0.0276 |
| Our DFT code | r2scan+rvv10 | 500 | Na2Cu10S6 | 15.732 | 12 | −74717.69883 |  | −0.003 | 0.0029 |
| Our DFT code | r2scan+rvv10 (spin) | 420 | Na2Cu10S6 | 15.732 | 15 | −74717.64279 |  | −0.036 | 0.0084 |
| Our DFT code | r2scan+rvv10 | 420 | Na2Cu10S6 | 15.732 | 15 | −74717.64279 |  | −0.036 | 0.0084 |
| Our DFT code | r2scan+rvv10 | 500 | Na2Cu10S6 | 15.732 | 40 | −74717.69471 |  | −0.025 | 0.0060 |
| Our DFT code | r2scan+rvv10 (spin) | 500 | Na3Li1Sn2O6 | 11.455 | 30 | −20161.03443 | 6.1693 9.7561 | −1.131 | 0.0563 |
| Our DFT code | r2scan+rvv10 | 500 | Na3Li1Sn2O6 | 11.371 | 16 | −20161.04035 | 6.2429 9.8861 | −0.253 | 0.0184 |
| Our DFT code | r2scan+rvv10 | 500 | Na3Li1Sn2O6 | 11.371 | 88 | −20161.04072 | 6.2442 9.8860 | −0.251 | 0.0186 |

Its other runs
| Program | Run | Functional | Cutoff or basis | Atoms | k-mesh | Charge | Energy (eV) | Levels round the gap (eV) |
| --- | --- | --- | --- | --- | --- | --- | --- | --- |
| VASP | supercell | pbesol | 300 eV | 60 | one point |  | −321.61738 | 4.586 4.676 5.741 6.058 |
| VASP | supercell | pbesol | 300 eV | 60 | one point |  | −320.91423 | 4.487 4.603 5.132 5.822 |
| VASP | supercell | pbesol | 300 eV | 60 | one point |  | −319.97662 | 4.065 4.465 4.787 5.900 |
| VASP | supercell | pbesol | 300 eV | 60 | one point | +2 | −330.23174 | 4.130 4.333 4.727 5.182 |
| VASP | supercell | pbesol | 300 eV | 60 | one point | +2 | −330.23101 | 4.129 4.334 4.728 5.183 |
| VASP | supercell | pbesol | 300 eV | 60 | one point | +2 | −330.23099 | 4.118 4.321 4.732 5.186 |
| VASP | supercell | pbesol | 300 eV | 60 | one point | -2 | −310.87187 | 4.685 4.965 5.718 6.001 |
| VASP | supercell | pbesol | 300 eV | 60 | one point | -2 | −310.86417 | 4.680 4.962 5.720 5.998 |
| VASP | supercell | pbesol | 300 eV | 60 | one point | -2 | −310.86115 | 4.683 4.960 5.723 6.008 |
| VASP | supercell | pbesol | 300 eV | 60 | one point | -2 | −310.87260 | 4.679 4.958 5.718 6.003 |
| VASP | supercell | pbesol | 300 eV | 60 | one point | -2 | −310.87313 | 4.680 4.958 5.717 5.999 |
| VASP | supercell | pbesol | 300 eV | 60 | one point | -1 | −315.87662 | 4.609 4.958 5.746 6.043; 4.531 4.649 5.059 5.772 |
| VASP | supercell | pbesol | 300 eV | 60 | one point | -1 | −315.87752 | 4.614 4.960 5.756 6.053; 4.541 4.654 5.061 5.782 |
| VASP | supercell | pbesol | 300 eV | 60 | one point | -1 | −315.87722 | 4.614 4.962 5.755 6.052; 4.538 4.654 5.063 5.780 |
| VASP | supercell | pbesol | 300 eV | 60 | one point | +1 | −325.58251 | 4.379 4.583 5.151 5.864; 4.195 4.408 4.722 5.186 |
| VASP | supercell | pbesol | 300 eV | 60 | one point | +1 | −325.58273 | 4.383 4.587 5.154 5.869; 4.199 4.412 4.727 5.189 |
| VASP | supercell | r2scan+rvv10 | 420 eV | 60 | one point |  | −712.36691 | 5.272 5.453 6.812 7.065 |
| VASP | supercell | r2scan+rvv10 | 420 eV | 60 | one point |  | −710.08568 | 5.106 5.228 5.873 6.801 |
| VASP | supercell | r2scan+rvv10 | 420 eV | 60 | one point | -2 | −698.57289 | 5.323 5.688 6.707 6.970 |
| VASP | supercell | r2scan+rvv10 | 420 eV | 60 | one point | -1 | −704.32931 | 5.228 5.649 6.728 6.992; 5.182 5.290 5.827 6.762 |
| VASP | supercell distorted for a carrier | pbesol | 300 eV | 60 | one point |  | −320.65454 | 4.533 4.771 5.175 5.824 |
| VASP | supercell distorted for a carrier | pbesol | 300 eV | 60 | one point |  | −320.64463 | 4.688 4.912 5.313 5.857 |
| VASP | supercell distorted for a carrier | pbesol | 300 eV | 60 | one point |  | −320.70440 | 4.658 4.876 5.292 5.846 |
| VASP | supercell distorted for a carrier | pbesol | 300 eV | 60 | one point |  | −320.66595 | 4.526 4.925 5.239 5.867 |
| VASP | supercell | pbesol | 300 eV | 60 | one point |  | −321.61608 | 4.590 4.680 5.740 6.057 |
